# Tests for magnetic moments: Cd5Bi6PbO18F6

The nominal charges in Cd5Bi6PbO18F6 are Cd +2, Bi +5, Pb +2, O -2 and F -1.

Our DFT code, spin-polarised r²SCAN, polymorph F1-3, seeded moments: parallel (some lines and columns)
Crystal: 36 atoms, lattice volume = 542.882 Å³
Starting moments: Σ|m| = 3.38 μB on 4 of 36 sites
SCF iter   1: F=-142613.358644 eV  dr2=2.46e2  M=0.000 μB ∫|m|=0.378 μB
SCF iter   2: F=-142784.000708 eV  dr2=3.39e1  M=3.048 μB ∫|m|=3.078 μB
SCF iter  10: F=-142805.888113 eV  dr2=6.48e-2  M=4.000 μB ∫|m|=4.174 μB
SCF iter  18: F=-142805.922154 eV  dr2=7.95e-7  M=4.000 μB ∫|m|=4.172 μB
SCF converged after 18 iterations
Magnetization: 4.0000 μB (179.0000 up, 175.0000 down)
Absolute magnetization: 4.1747 μB (∫|ρ↑−ρ↓|, with the PAW one-centre terms)
E sigma→0 (E₀):  -142805.922154 eV

Our DFT code, spin-polarised r²SCAN, polymorph F2 (state F2-1), seeded moments: parallel (some lines and columns)
Crystal: 36 atoms, lattice volume = 536.757 Å³
Starting moments: Σ|m| = 3.41 μB on 4 of 36 sites
SCF iter   1: F=-142597.263721 eV  dr2=2.61e2  M=0.000 μB ∫|m|=0.365 μB
SCF iter   2: F=-142683.217261 eV  dr2=1.41e2  M=0.069 μB ∫|m|=0.513 μB
SCF iter  10: F=-142805.663949 eV  dr2=2.89e-2  M=4.000 μB ∫|m|=4.160 μB
SCF iter  18: F=-142805.676353 eV  dr2=3.63e-7  M=4.000 μB ∫|m|=4.159 μB
SCF converged after 18 iterations
Magnetization: 4.0000 μB (179.0000 up, 175.0000 down)
Absolute magnetization: 4.1617 μB (∫|ρ↑−ρ↓|, with the PAW one-centre terms)
E sigma→0 (E₀):  -142805.676353 eV
